# Searches of neighbouring compositions: Dy5Al2N3F12

DFT here is VASP in r²SCAN+rVV10. “The potential” is a learned interatomic potential.

Dy4AlN2F9, as DFT relaxed it:
P1; a 6.680, b 6.854, c 9.430, α 82.6, β 89.4, γ 89.9
Dy 0.635 0.066 0.483
Dy 0.081 0.814 0.408
Dy 0.575 0.578 0.345
Dy 0.672 0.316 0.783
Dy 0.136 0.320 0.280
Dy 0.191 0.096 0.958
Dy 0.648 0.842 0.966
Dy 0.117 0.584 0.832
Al 0.596 0.259 0.132
Al 0.104 0.222 0.605
N 0.485 0.264 0.306
N 0.985 0.118 0.457
N 0.021 0.279 0.781
N 0.527 0.148 0.975
F 0.660 0.377 0.547
F 0.184 0.455 0.501
F 0.860 0.245 0.133
F 0.408 0.822 0.451
F 0.103 0.782 0.642
F 0.780 0.606 0.835
F 0.906 0.563 0.297
F 0.768 0.758 0.486
F 0.156 0.016 0.197
F 0.354 0.134 0.634
F 0.666 0.858 0.202
F 0.274 0.639 0.251
F 0.690 0.999 0.733
F 0.192 0.398 0.038
F 0.604 0.531 0.088
F 0.978 0.837 0.969
F 0.413 0.516 0.757
F 0.335 0.809 0.908
Dy has 6 to 8 N/F at 2.10–2.59 Å; Al has 4 N/F at 1.77–1.86 Å.

The relaxation of Dy4AlN2F9 on the coarser k-mesh, printed by the script:
step   energy/eV  volume/Å³  force/(eV/Å)  pressure/GPa  cycles
   1  -473.43564     436.83        0.2291        -1.701       8
   2  -473.46858     428.15        0.2303         -0.15      10
   3  -473.49047    427.399        0.0855         0.268      11
   4  -473.49431    428.815         0.028         -0.15      10
   5  -473.49467    428.181        0.0036         0.076      11

VASP's OSZICAR for Dy4AlN2F9, on the final 4×4×3 k-mesh:
       N       E                     dE             d eps       ncg     rms          rms(c)
DAV:   1    -0.473514783134E+03   -0.47351E+03   -0.63782E+00 10368   0.161E+01    0.516E+00
DAV:   2    -0.473506466316E+03    0.83168E-02   -0.66424E-01 11384   0.423E+00    0.331E+00
DAV:   3    -0.473505363556E+03    0.11028E-02   -0.18137E-01 12232   0.229E+00    0.159E+00
DAV:   4    -0.473500203183E+03    0.51604E-02   -0.42683E-02 11768   0.142E+00    0.533E-01
DAV:   5    -0.473500229729E+03   -0.26546E-04   -0.24331E-03 11256   0.218E-01    0.150E-01
DAV:   6    -0.473500204077E+03    0.25652E-04   -0.49822E-04 12240   0.155E-01    0.849E-02
DAV:   7    -0.473500219848E+03   -0.15771E-04   -0.63925E-05  8888   0.412E-02    0.196E-02
DAV:   8    -0.473500213784E+03    0.60638E-05   -0.11970E-05  5800   0.298E-02
   1 F= -.47350021E+03 E0= -.47350021E+03  d E =-.379236E-21

Dy3AlN2F6, as DFT relaxed it:
P1; a 5.479, b 5.517, c 10.280, α 93.7, β 93.5, γ 90.6
Dy 0.784 0.463 0.644
Dy 0.693 0.918 0.347
Dy 0.821 0.997 0.882
Dy 0.238 0.498 0.878
Dy 0.213 0.965 0.645
Dy 0.246 0.410 0.345
Al 0.613 0.445 0.159
Al 0.290 0.948 0.133
N 0.005 0.730 0.761
N 0.501 0.180 0.226
N 0.016 0.231 0.758
N 0.421 0.684 0.219
F 0.470 0.151 0.494
F 0.999 0.713 0.482
F 0.644 0.415 0.991
F 0.042 0.765 0.033
F 0.042 0.032 0.251
F 0.515 0.219 0.759
F 0.896 0.534 0.240
F 0.505 0.712 0.750
F 0.968 0.218 0.483
F 0.500 0.649 0.489
F 0.117 0.207 0.030
F 0.459 0.901 0.982
Dy has 5 to 7 N/F at 2.15–2.46 Å; Al has 4 or 6 N/F at 1.74–2.04 Å.

The relaxation of Dy3AlN2F6 on the coarser k-mesh, printed by the script:
step   energy/eV  volume/Å³  force/(eV/Å)  pressure/GPa  cycles
   1  -357.50496    313.551        0.2511        -1.477       9
   2  -357.54102    309.487        0.0278         0.073      10

VASP's OSZICAR for Dy3AlN2F6, on the final 4×4×3 k-mesh:
       N       E                     dE             d eps       ncg     rms          rms(c)
DAV:   1    -0.357567014538E+03   -0.35757E+03   -0.49473E+00  7680   0.152E+01    0.486E+00
DAV:   2    -0.357547154185E+03    0.19860E-01   -0.43166E-01  8704   0.393E+00    0.308E+00
DAV:   3    -0.357546821158E+03    0.33303E-03   -0.11439E-01  9288   0.195E+00    0.119E+00
DAV:   4    -0.357543200853E+03    0.36203E-02   -0.26982E-02  8680   0.122E+00    0.295E-01
DAV:   5    -0.357543125875E+03    0.74979E-04   -0.13790E-03  8848   0.228E-01    0.109E-01
DAV:   6    -0.357543123509E+03    0.23654E-05   -0.13745E-04  9208   0.716E-02    0.662E-02
DAV:   7    -0.357543123220E+03    0.28929E-06   -0.10053E-05  5568   0.377E-02
   1 F= -.35754312E+03 E0= -.35754312E+03  d E =-.988935E-30

Dy7Al2N4F15, as DFT relaxed it:
P1; a 6.822, b 7.174, c 8.383, α 65.1, β 76.9, γ 88.5
Dy 0.196 0.702 0.626
Dy 0.753 0.790 0.383
Dy 0.088 0.257 0.074
Dy 0.252 0.668 0.145
Dy 0.804 0.806 0.911
Dy 0.734 0.343 0.802
Dy 0.533 0.263 0.286
Al 0.979 0.188 0.456
Al 0.191 0.167 0.721
N 0.201 0.340 0.278
N 0.832 0.102 0.337
N 0.076 0.374 0.765
N 0.050 0.999 0.666
F 0.219 0.012 0.951
F 0.511 0.575 0.631
F 0.453 0.243 0.032
F 0.797 0.035 0.045
F 0.835 0.691 0.665
F 0.627 0.060 0.803
F 0.917 0.692 0.170
F 0.134 0.625 0.925
F 0.830 0.388 0.508
F 0.506 0.677 0.926
F 0.781 0.441 0.028
F 0.539 0.622 0.249
F 0.447 0.924 0.387
F 0.428 0.228 0.571
F 0.113 0.768 0.363
Dy has 6 to 8 N/F at 2.13–2.57 Å; Al has 4 N/F at 1.74–1.88 Å.

The relaxation of Dy7Al2N4F15 on the coarser k-mesh, printed by the script:
step   energy/eV  volume/Å³  force/(eV/Å)  pressure/GPa  cycles
   1  -415.07759    366.557        0.2871        -1.595       9
   2  -415.11744    361.312        0.0183         0.081      11

VASP's OSZICAR for Dy7Al2N4F15, on the final 4×4×3 k-mesh:
       N       E                     dE             d eps       ncg     rms          rms(c)
DAV:   1    -0.415183191289E+03   -0.41518E+03   -0.60270E+00  8744   0.159E+01    0.478E+00
DAV:   2    -0.415127121762E+03    0.56070E-01   -0.61054E-01  9928   0.436E+00    0.303E+00
DAV:   3    -0.415126362606E+03    0.75916E-03   -0.16433E-01 10632   0.220E+00    0.165E+00
DAV:   4    -0.415122417288E+03    0.39453E-02   -0.37374E-02 10136   0.121E+00    0.621E-01
DAV:   5    -0.415122100585E+03    0.31670E-03   -0.28556E-03 10128   0.250E-01    0.166E-01
DAV:   6    -0.415122119820E+03   -0.19236E-04   -0.30925E-04 10344   0.953E-02    0.111E-01
DAV:   7    -0.415122106437E+03    0.13383E-04   -0.11425E-04  9400   0.569E-02    0.385E-02
DAV:   8    -0.415122102299E+03    0.41384E-05   -0.26298E-05  6928   0.411E-02
   1 F= -.41512210E+03 E0= -.41512210E+03  d E =-.624359E-27

The lowest states of the two searches for Dy6Al3N4F15, in the potential:
group  atoms  Å³/atom  meV/atom
P1        28    13.02       0.0
P1        28    12.88       1.1
P1        56    12.92       1.3
P1        28    12.82       4.0
P1        28    12.73       5.4
P1        56    12.72       6.3
P1        28    13.18      26.8
P1        28    13.45      33.0
P1        28    14.02      33.2
P1        28    13.47      34.6
P1        56    14.12      35.2
P1        56    13.19      36.1

The lowest of them:
P1; a 6.830, b 7.092, c 8.156, α 97.9, β 102.0, γ 105.5
Dy 0.713 0.484 0.256
Dy 0.244 0.221 0.780
Dy 0.722 0.997 0.375
Dy 0.121 0.934 0.185
Dy 0.324 0.680 0.590
Dy 0.795 0.560 0.715
Al 0.563 0.722 0.014
Al 0.792 0.049 0.861
Al 0.226 0.371 0.128
N 0.057 0.138 0.994
N 0.799 0.787 0.196
N 0.623 0.791 0.817
N 0.430 0.464 0.023
F 0.373 0.274 0.282
F 0.972 0.669 0.514
F 0.104 0.463 0.708
F 0.871 0.044 0.661
F 0.681 0.243 0.825
F 0.730 0.315 0.485
F 0.264 0.921 0.753
F 0.440 0.411 0.635
F 0.744 0.189 0.173
F 0.140 0.522 0.268
F 0.384 0.921 0.431
F 0.592 0.665 0.457
F 0.425 0.871 0.116
F 0.015 0.661 0.965
F 0.074 0.115 0.435
Dy has 6 to 8 N/F at 2.15–2.60 Å; Al has 4 N/F at 1.75–1.85 Å.

The lowest of them:
P1; a 5.361, b 5.586, c 14.167, α 85.3, β 85.9, γ 89.3
Dy 0.932 0.442 0.173
Dy 0.926 0.896 0.356
Dy 0.289 0.868 0.562
Dy 0.986 0.046 0.954
Dy 0.403 0.901 0.162
Dy 0.359 0.468 0.368
Dy 0.450 0.535 0.955
Al 0.086 0.582 0.808
Al 0.404 0.072 0.806
Al 0.850 0.438 0.548
N 0.148 0.673 0.262
N 0.238 0.814 0.864
N 0.070 0.634 0.477
N 0.235 0.315 0.859
F 0.620 0.595 0.611
F 0.555 0.789 0.438
F 0.635 0.281 0.488
F 0.650 0.711 0.271
F 0.100 0.638 0.685
F 0.598 0.891 0.005
F 0.132 0.728 0.062
F 0.714 0.094 0.834
F 0.801 0.062 0.146
F 0.438 0.059 0.684
F 0.181 0.123 0.437
F 0.706 0.247 0.304
F 0.202 0.176 0.256
F 0.982 0.188 0.606
F 0.239 0.220 0.065
F 0.828 0.397 0.000
F 0.765 0.597 0.833
F 0.542 0.531 0.126
Dy has 7 or 8 N/F at 2.18–2.55 Å; Al has 4 N/F at 1.73–1.81 Å.

The lowest states of the two searches for Dy4AlN2F9, in the potential:
group  atoms  Å³/atom  meV/atom
P1        32    13.65       0.0
P1        32    13.64       3.3
P1        32    13.64       3.3
P1        16    13.73       3.8
P1        16    13.74       3.8
P1        32    13.66       6.3
P1        64    13.65       6.9
P1        32    14.19       7.5
P1        16    13.98       8.1
P1        16    14.23       8.2
P1        32    14.01       8.4
P1        32    13.48       9.2

The lowest of them:
P1; a 6.730, b 6.914, c 9.460, α 83.0, β 89.4, γ 89.9
Dy 0.635 0.069 0.481
Dy 0.081 0.816 0.407
Dy 0.575 0.577 0.346
Dy 0.676 0.314 0.785
Dy 0.135 0.319 0.281
Dy 0.193 0.097 0.956
Dy 0.648 0.842 0.965
Dy 0.118 0.583 0.832
Al 0.596 0.261 0.132
Al 0.105 0.224 0.605
N 0.485 0.267 0.306
N 0.986 0.118 0.457
N 0.022 0.280 0.780
N 0.529 0.146 0.976
F 0.661 0.379 0.548
F 0.182 0.453 0.503
F 0.857 0.244 0.137
F 0.408 0.826 0.449
F 0.103 0.779 0.641
F 0.782 0.606 0.836
F 0.906 0.561 0.300
F 0.767 0.763 0.483
F 0.157 0.017 0.195
F 0.351 0.136 0.632
F 0.663 0.852 0.201
F 0.272 0.636 0.255
F 0.688 0.000 0.731
F 0.189 0.396 0.038
F 0.604 0.527 0.086
F 0.977 0.842 0.965
F 0.415 0.509 0.763
F 0.334 0.809 0.907
Dy has 6 to 8 N/F at 2.12–2.53 Å; Al has 4 N/F at 1.76–1.84 Å.

The lowest states of the two searches for Dy3AlN2F6, in the potential:
group  atoms  Å³/atom  meV/atom
P1        24    13.06       0.0
P1        24    13.06       0.0
P2        24    12.63       2.0
Pm        24    13.59       2.1
Cmc21     24    14.43       3.4
C2        12    14.50       4.6
C2        12    14.50       4.6
Pc        24    13.37       6.2
Pc        24    13.37       6.2
P1        24    14.45       6.4
P1        24    14.11       8.7
P1        24    14.36       9.1

The lowest of them:
P1; a 5.514, b 5.525, c 10.339, α 93.9, β 93.6, γ 90.6
Dy 0.782 0.463 0.643
Dy 0.692 0.920 0.347
Dy 0.822 0.998 0.881
Dy 0.239 0.498 0.877
Dy 0.214 0.965 0.644
Dy 0.242 0.414 0.345
Al 0.610 0.444 0.160
Al 0.290 0.947 0.133
N 0.007 0.731 0.760
N 0.498 0.180 0.228
N 0.014 0.231 0.757
N 0.420 0.684 0.220
F 0.468 0.162 0.497
F 0.999 0.711 0.480
F 0.640 0.406 0.995
F 0.047 0.765 0.032
F 0.040 0.033 0.247
F 0.514 0.219 0.760
F 0.893 0.532 0.237
F 0.507 0.714 0.751
F 0.966 0.215 0.481
F 0.500 0.659 0.492
F 0.127 0.203 0.027
F 0.467 0.893 0.986
Dy has 6 to 8 N/F at 2.17–2.54 Å; Al has 4 or 6 N/F at 1.73–2.03 Å.

The lowest states of the two searches for Dy7Al2N4F15, in the potential:
group  atoms  Å³/atom  meV/atom
P1        28    13.09       0.0
P1        56    13.22       0.1
P1        28    13.06       0.9
P1        28    13.13       2.2
P1        56    12.98       5.2
P1        56    13.18       9.0
P1        56    13.44      14.5
P1        28    14.27      15.4
P1        28    13.73      16.2
P1        28    14.12      17.7
P1        28    13.73      18.5
P1        28    13.87      19.6

The lowest of them:
P1; a 6.840, b 7.213, c 8.434, α 65.0, β 77.1, γ 88.5
Dy 0.196 0.700 0.628
Dy 0.754 0.793 0.380
Dy 0.087 0.257 0.073
Dy 0.250 0.666 0.145
Dy 0.806 0.806 0.908
Dy 0.735 0.344 0.802
Dy 0.532 0.263 0.287
Al 0.979 0.189 0.456
Al 0.191 0.165 0.722
N 0.202 0.339 0.277
N 0.831 0.104 0.338
N 0.078 0.372 0.767
N 0.051 0.001 0.665
F 0.220 0.009 0.949
F 0.514 0.575 0.629
F 0.453 0.245 0.030
F 0.799 0.036 0.045
F 0.837 0.690 0.666
F 0.628 0.062 0.802
F 0.916 0.691 0.169
F 0.132 0.625 0.925
F 0.835 0.386 0.508
F 0.505 0.678 0.928
F 0.780 0.441 0.027
F 0.537 0.621 0.251
F 0.445 0.924 0.391
F 0.425 0.229 0.572
F 0.111 0.767 0.363
Dy has 6 to 8 N/F at 2.14–2.56 Å; Al has 4 N/F at 1.73–1.87 Å.

The lowest states of the two searches for Dy3Al2N2F9, in the potential:
group  atoms  Å³/atom  meV/atom
P1        32    12.99       0.0
P1        64    13.33       3.8
P1        64    13.56       5.8
P1        64    13.56       6.1
P1        64    12.94       6.4
P1        32    13.26      10.2
P1        16    14.21      20.0
P21       32    14.55      23.0
P1        32    13.90      25.1
P1        32    13.86      25.3
P1        16    13.74      27.9
P21       32    14.59      28.9

The lowest of them:
P1; a 5.282, b 5.749, c 13.762, α 90.1, β 90.9, γ 95.8
Dy 0.288 0.551 0.672
Dy 0.793 0.088 0.328
Dy 0.176 0.718 0.941
Dy 0.675 0.225 0.055
Dy 0.750 0.084 0.806
Dy 0.237 0.585 0.196
Al 0.318 0.886 0.501
Al 0.819 0.604 0.478
Al 0.318 0.368 0.467
Al 0.827 0.107 0.541
N 0.532 0.136 0.468
N 0.492 0.627 0.519
N 0.985 0.902 0.460
N 0.021 0.392 0.541
F 0.435 0.079 0.920
F 0.392 0.881 0.083
F 0.766 0.971 0.652
F 0.212 0.369 0.343
F 0.774 0.481 0.359
F 0.259 0.919 0.631
F 0.515 0.308 0.196
F 0.470 0.727 0.818
F 0.998 0.784 0.801
F 0.971 0.239 0.177
F 0.368 0.456 0.030
F 0.897 0.978 0.966
F 0.936 0.594 0.074
F 0.841 0.398 0.918
F 0.486 0.829 0.282
F 0.598 0.349 0.717
F 0.982 0.824 0.244
F 0.108 0.291 0.774
Dy has 6 to 8 N/F at 2.13–2.61 Å; Al has 4 N/F at 1.74–1.90 Å.
